# The study of a defect for S1: Er3Al4O4F13

Its self-consistent runs, the preliminary ones and those for corrections included. Energies and band edges depend on the cutoff and k-points, and different programs and functionals share no zero. A gap that is reported also takes in k-points off these meshes
| Program | Functional | Cutoff (eV) | Cell | Å³/atom | k-points | Energy (eV) | Band edges on its mesh (eV) | Pressure (GPa) | Largest force (eV/Å) |
| --- | --- | --- | --- | --- | --- | --- | --- | --- | --- |
| VASP | r2scan (4f in the core) | 600 | Er3Al4O4F13 | 11.108 | 23 | −287.84590 |  | 1.247 | 0.0318 |
| VASP | r2scan (4f in the core) | 600 | Er3Al4O4F13 | 11.108 | 85 | −287.84581 |  | 1.245 | 0.0321 |
| VASP | r2scan (4f in the core) | 600 | Er3Al4O4F13 | 11.108 | 85 | −287.84581 |  | 1.256 | 0.0322 |
| Our DFT code | hse06 (4f in the core) | 500 | Er3Al4O4F13 | 11.108 | 14 | −33718.99167 | 4.8452 12.6188 |  |  |
| VASP | r2scan (4f in the core) | 600 | Er3Al4O4F13 | 11.108 | 38 | −287.84579 |  | 1.247 | 0.0317 |
| VASP | r2scan (4f in the core) | 420 | Er3Al4O4F13 | 11.108 | 38 | −287.98144 |  | −4.476 | 0.0492 |
| VASP | r2scan+rvv10 (4f in the core) | 420 | Er3Al4O4F13 | 11.108 | 38 | −283.13709 |  | −5.669 | 0.0675 |
| VASP | hse06 (4f in the core) | 420 | Er3Al4O4F13 | 11.108 | 7 | −192.91026 |  |  |  |
| Our DFT code | hse06 (4f in the core) | 500 | Er3Al4O4F13 | 11.108 | 7 | −33718.99126 | 4.8576 12.6190 |  |  |
| Our DFT code | pbesol (4f in the core) | 500 | Er3Al4O4F13 | 11.108 | 23 | −39698.10802 | 5.9011 11.4396 | 1.440 | 0.2088 |
| Our DFT code | pbesol (4f in the core) | 500 | Er3Al4O4F13 | 11.108 | 85 | −39698.10800 | 5.9011 11.4396 | 1.440 | 0.2088 |
| Our DFT code | pbesol (4f in the core) | 500 | Er3Al4O4F13 | 11.108 | 85 | −39698.10800 | 5.9011 11.4396 |  |  |
| Our DFT code | pbesol (4f in the core) | 500 | Er3Al4O4F13 | 11.108 | 23 | −39698.10802 | 5.9010 11.4397 |  |  |
| VASP | r2scan+rvv10 | 420 | Al1 | 15.904 | 120 | −6.67245 |  | −0.493 | 0.0000 |
| VASP | r2scan+rvv10 (4f in the core) | 420 | Er2 | 30.907 | 95 | −67.32261 |  | −0.669 | 0.0000 |
| VASP | r2scan+rvv10 (spin) | 420 | O2 | 764.940 | 1 | −11.34130 |  | −0.025 | 1.5171 |
| VASP | r2scan+rvv10 (spin) | 500 | Al2F6 | 10.828 | 13 | −61.48663 |  |  | 0.0070 |
| VASP | r2scan+rvv10 | 600 | Al2F6 | 10.349 | 10 | −61.48807 |  | 0.080 | 0.0012 |
| VASP | r2scan+rvv10 | 600 | Al2F6 | 10.349 | 40 | −61.48835 |  | 0.126 | 0.0000 |
| VASP | r2scan+rvv10 (spin) | 500 | Al4O6 | 8.514 | 13 | −95.09788 |  |  | 0.0292 |
| VASP | r2scan+rvv10 | 600 | Al4O6 | 8.441 | 10 | −95.10422 |  | 0.030 | 0.0027 |
| VASP | r2scan+rvv10 | 600 | Al4O6 | 8.441 | 32 | −95.10554 |  | 0.064 | 0.0028 |

Its other runs
| Program | Run | Functional | Cutoff or basis | Atoms | k-mesh | Charge | Energy (eV) | Levels round the gap (eV) |
| --- | --- | --- | --- | --- | --- | --- | --- | --- |
| VASP | supercell | pbesol | 420 eV | 96 | one point |  | −660.56913 | 1.726 1.771 7.739 8.035 |
| VASP | supercell | pbesol | 420 eV | 95 | one point | +2 | −659.68156 | 1.611 1.743 6.997 7.805 |
| VASP | supercell | pbesol | 420 eV | 95 | one point | +2 | −659.79549 | 1.743 1.797 7.413 7.858 |
| VASP | supercell | pbesol | 420 eV | 95 | one point | +2 | −658.35400 | 1.637 1.811 7.020 7.878 |
| VASP | supercell | pbesol | 420 eV | 95 | one point |  | −648.92707 | 1.733 3.795 7.665 7.925 |
| VASP | supercell | pbesol | 420 eV | 95 | one point |  | −648.92764 | 1.726 3.786 7.662 7.920 |
| VASP | supercell | pbesol | 420 eV | 95 | one point |  | −648.92762 | 1.730 3.792 7.663 7.918 |
| VASP | supercell | pbesol | 420 eV | 95 | one point | -2 | −635.43451 | 3.129 5.708 7.651 7.790 |
| VASP | supercell | pbesol | 420 eV | 95 | one point | -2 | −635.43598 | 3.109 5.693 7.657 7.797 |
| VASP | supercell | pbesol | 420 eV | 95 | one point | -2 | −635.43538 | 3.119 5.700 7.655 7.797 |
| VASP | supercell | pbesol | 420 eV | 95 | one point |  | −648.92510 | 1.724 3.775 7.660 7.920 |
| VASP | supercell | pbesol | 420 eV | 95 | one point |  | −647.25161 | 1.802 5.404 7.685 7.954 |
| VASP | supercell | pbesol | 420 eV | 95 | one point | -1 | −641.55185 | 3.338 6.934 7.725 7.889; 1.850 3.675 7.611 7.806 |
| VASP | supercell | pbesol | 420 eV | 95 | one point | -1 | −641.49780 | 3.094 5.780 7.709 7.877; 1.700 3.425 6.696 7.737 |
| VASP | supercell | pbesol | 420 eV | 95 | one point | -1 | −641.55290 | 3.345 6.891 7.726 7.890; 1.849 3.684 7.589 7.796 |
| VASP | supercell | pbesol | 420 eV | 95 | one point | +1 | −653.31193 | 1.736 5.491 7.692 7.947; 1.685 1.737 6.912 7.754 |
| VASP | supercell | pbesol | 420 eV | 95 | one point | +1 | −653.36408 | 1.756 3.831 7.676 7.907; 1.681 1.758 5.437 7.748 |
| VASP | supercell | pbesol | 420 eV | 95 | one point | +1 | −653.30620 | 1.734 5.509 7.685 7.937; 1.691 1.736 6.926 7.746 |
| VASP | supercell | r2scan+rvv10 | 420 eV | 96 | one point |  | −1132.60480 | 1.381 1.429 8.097 8.243 |
| VASP | supercell | r2scan+rvv10 | 420 eV | 95 | one point | +2 | −1130.75141 | 1.412 1.468 7.614 8.031 |
| VASP | supercell | r2scan+rvv10 | 420 eV | 95 | one point |  | −1119.76455 | 1.381 3.696 8.022 8.175 |
| VASP | supercell | r2scan+rvv10 | 420 eV | 95 | one point | -2 | −1106.07584 | 2.894 5.638 7.931 8.002 |
| VASP | supercell | r2scan+rvv10 | 420 eV | 95 | one point | -1 | −1112.28498 | 3.124 6.758 8.024 8.093; 1.510 3.584 7.997 8.085 |
| VASP | supercell | r2scan+rvv10 | 420 eV | 95 | one point | +1 | −1124.36737 | 1.417 3.544 8.010 8.134; 1.337 1.419 5.665 8.054 |
| VASP | supercell | pbesol | 420 eV | 96 | one point |  | −660.56649 | 1.729 1.776 7.737 8.017 |

Further known sources of error: the PAW files or their frozen cores.
